# Inelastic neutron scattering: LiInAgAuI6, polymorph F3

The nominal charges in LiInAgAuI6 are Li +1, In +3, Ag +1, Au +1 and I -1.

Inelastic neutron scattering of polymorph F3: peaks of a powder's coherent one-phonon spectrum at 20 K, from the learned potential's phonons, averaged over Q from 2 to 10 1/Å
Polymorph F3 is an ensemble of orderings, and the values are those of ordering F3-1 (P1, 40 atoms) alone. It stands for 73% of the weight at 300 K, which is its own and that of any other orderings that weren't calculated and are assigned to it. It is periodic, so disorder among the sites isn't included.
A peak is a bin, 0.52 meV wide, that stands over three combined standard errors above the dip between it and any higher one. The search starts after the first bin that lies wholly above 0.1 THz, and at most the ten highest are listed.
| Energy (meV) | THz | S (fm² per meV and atom) | Standard error of S over ten batches of directions |
| --- | --- | --- | --- |
| 2.9 | 0.70 | 0.6316 | ±0.0099 |
| 7.6 | 1.84 | 0.1250 | ±0.0030 |
| 9.2 | 2.22 | 0.0839 | ±0.0019 |
| 11.3 | 2.73 | 0.0675 | ±0.0017 |
| 12.9 | 3.11 | 0.0369 | ±0.0006 |
| 15.5 | 3.74 | 0.0408 | ±0.0007 |
| 17.1 | 4.12 | 0.0603 | ±0.0008 |
| 19.2 | 4.63 | 0.0498 | ±0.0008 |
| 22.3 | 5.39 | 0.0332 | ±0.0006 |
| 25.5 | 6.15 | 0.0391 | ±0.0009 |

Limits and warnings
The bars cover the sampling alone. Incoherent scattering, absorption, scattering by several phonons and the modes' widths are left out, as is which Q and E an instrument can reach.
In ordering F3-1 40% of the rms force at 300 K isn't harmonic, so its values at that temperature and above are rough.
In ordering F3-32 48% of the rms force at 300 K isn't harmonic, so its values at that temperature and above are rough.
For Ag in ordering F3-32 45% of the rms force isn't harmonic at 100 K, so that element's motion is rough from there.
No separate long-range electric term is added to the phonons, so the splitting of longitudinal from transverse optical modes is missing at Γ and rough near it.
Neutrons are strongly absorbed by natural In, and that absorption is left out.

Wall time and hardware
The phonons, the pair distributions and the neutron spectra together, in the learned potential, for ordering F3-1 (40 atoms in the cell): 22 s on one H100 and 20 CPU cores, both shared with up to five other calculations.
The phonons, the pair distributions and the neutron spectra together, in the learned potential, for ordering F3-32 (40 atoms in the cell): 27 s on one H100 and 20 CPU cores, both shared with up to five other calculations.
